# Powder patterns and thermal motion: CaSm5Po4P3, polymorph S90

DFT here is VASP in r²SCAN+rVV10.

The nominal charges in CaSm5Po4P3 are Ca +2, Sm +3, Po -2 and P -3.

Conventional cell of polymorph S90 in DFT, without thermal expansion
| Space group | a (Å) | b | c | α (°) | β | γ |
| --- | --- | --- | --- | --- | --- | --- |
| P1 | 4.242 | 14.672 | 26.535 | 100.4 | 90.0 | 90.1 |

Its highest X-ray peaks from 2θ = 3.1° to 70°, simulated for a wavelength of 1.5406 Å and lines 0.12° wide, each given by the reflection that adds the most at its top
| h k l | d (Å) | 2θ (°) | Peak's height (highest = 100) |
| --- | --- | --- | --- |
| 0 0 1 | 26.097 | 3.38 | 92 |
| 1 −2 3 | 3.489 | 25.51 | 88 |
| 1 −2 5 | 3.133 | 28.46 | 72 |
| 1 2 6 | 2.678 | 33.44 | 43 |
| 1 2 −8 | 2.554 | 35.11 | 49 |
| 1 −6 2 | 2.120 | 42.61 | 100 |

Limits and warnings
Texture, absorption, anomalous scattering and diffuse scattering are left out.
The peaks' angles have no error bar, since PET-MAD's relaxed structure is too far from DFT's for their lines to be compared.
No thermal factors or expansion could be calculated for S90, since too many of its interpolated phonons in PET-MAD are imaginary.
Neutrons are strongly absorbed by natural Sm, and that absorption is left out.
No neutron scattering length is tabulated for Po in pymatgen, so there is no neutron pattern.

Potential
The potential here is PET-MAD (pet-mad-s v1.6.0), an open one that learned r²SCAN and covers these elements. It has no spin–orbit coupling, and no bar covers that. Po is given a mass of 208.98, and the heat and damage of radioactive decay are left out.
